# Phonons of KN3 in DFT: Cs7K6Rb7Tl7N9

Calculated with VASP (r²SCAN+rVV10) and phonopy.

## The displacements

| Run | Atom | Displacement (Å) | Energy above the undisplaced cell (meV) | Restoring force over displacement (eV/Å²) | Electronic steps |
| --- | --- | --- | --- | --- | --- |
| 1 | K 1 | −0.0110 0.0110 0.0126 | 0.51 | 2.641 | 9 |
| 2 | N 17 | −0.0132 0.0000 0.0151 | 9.47 | 47.395 | 9 |
| 3 | N 33 | −0.0132 0.0000 0.0151 | 4.55 | 23.407 | 9 |
| 4 | N 33 | 0.0132 0.0000 −0.0151 | 4.77 | 23.348 | 9 |
| 5 | K 1 | 0.0110 −0.0110 −0.0126 | 0.51 | 2.606 | 9 |
| 6 | N 17 | 0.0132 0.0000 −0.0151 | 9.47 | 47.430 | 9 |

## The run that the report quotes

```
DAV:   3    -0.577691264257E+03   -0.29977E-02   -0.57406E-02   800   0.856E-01    0.127E+00
DAV:   4    -0.577692877452E+03   -0.16132E-02   -0.99508E-03   816   0.379E-01    0.383E-01
DAV:   5    -0.577693112147E+03   -0.23469E-03   -0.19114E-03   832   0.225E-01    0.297E-01
DAV:   6    -0.577693099495E+03    0.12652E-04   -0.39573E-04   792   0.694E-02    0.135E-01
DAV:   7    -0.577693066140E+03    0.33355E-04   -0.13959E-04   752   0.461E-02    0.178E-02
DAV:   8    -0.577693065704E+03    0.43579E-06   -0.37574E-05   704   0.185E-02    0.886E-03
DAV:   9    -0.577693067013E+03   -0.13090E-05   -0.24426E-06   424   0.846E-03
   1 F= -.57769307E+03 E0= -.57769307E+03  d E =-.781661E-21
```

```
  FREE ENERGIE OF THE ION-ELECTRON SYSTEM (eV)
  ---------------------------------------------------
  free  energy   TOTEN  =      -577.69306701 eV

  energy  without entropy=     -577.69306701  energy(sigma->0) =     -577.69306701
 POSITION                                       TOTAL-FORCE (eV/Angst)
 -----------------------------------------------------------------------------------
     -3.00513      6.03660      6.88325        -1.177152     -0.968772      0.230424
      0.00000      3.01830      3.44915        -0.003770     -0.003918     -0.000163
      6.03660     -3.01830      3.44915        -0.004136     -0.004181      0.000152
      3.01830      0.00000      6.89830         0.001509      0.001484      0.000065
      6.03660      3.01830     -3.44915         0.006354      0.006454      0.001087
      3.01830      6.03660     -0.00000         0.005349      0.004892      0.000062
      9.05491      0.00000     -0.00000         0.003844      0.004212      0.000091
      6.03660      3.01830      3.44915         0.008736      0.008794     -0.001360
      0.00000      3.01830      0.00000         0.002677      0.001024     -0.000044
     -3.01830      6.03660      3.44915         0.000076     -0.000561     -0.001390
      3.01830      0.00000      3.44915        -0.000726      0.000425     -0.001136
      0.00000      3.01830      6.89830         0.002133      0.001662      0.000149
      3.01830      6.03660     -3.44915        -0.000341     -0.000432     -0.000023
      0.00000      9.05491     -0.00000         0.003065     -0.001542     -0.000018
      6.03660      3.01830     -0.00000         0.002703     -0.000979      0.000127
      3.01830      6.03660      3.44915        -0.000946      0.000416      0.000027
      3.84975      0.83145      0.00000         0.580236      0.491545     -0.103262
      0.83145      3.84975      3.44915        -0.005641     -0.005860     -0.000219
      6.86805     -2.18685      3.44915        -0.005980     -0.006053      0.000111
      3.84975      0.83145      6.89830        -0.009623     -0.009654      0.000071
      6.86805      3.84975     -3.44914        -0.012261     -0.012193      0.001751
      3.84975      6.86805      0.00000        -0.009809     -0.012110      0.000169
      9.88635      0.83145      0.00000        -0.011446     -0.009464      0.000040
      6.86805      3.84975      3.44915        -0.013762     -0.013547     -0.002469
     -0.83145      2.18685      3.44914         0.010358      0.010227     -0.000268
     -3.84975      5.20516      6.89829         0.571065      0.467144     -0.120839
      2.18685     -0.83145      6.89829         0.007300      0.007223      0.000220
     -0.83145      2.18685     10.34744         0.010975      0.010783      0.000186
      2.18685      5.20516     -0.00000         0.005938      0.003798      0.000015
     -0.83145      8.22346      3.44914         0.003959      0.004224      0.001767
      5.20516      2.18685      3.44914         0.003099      0.003105     -0.002249
      2.18685      5.20516      6.89829         0.004895      0.006786      0.000233
      2.18685      0.83145      3.44915         0.009786     -0.007333      0.000445
     -0.83145      3.84975      6.89830         0.013590     -0.006286      0.000193
      5.20515     -2.18685      6.89830         0.007032     -0.009103     -0.000057
      2.18685      0.83145     10.34744         0.009579     -0.007262      0.000311
      5.20515      3.84975      0.00000         0.005786     -0.010288      0.000349
      2.18685      6.86806      3.44915         0.008248     -0.009567      0.001647
      8.22345      0.83145      3.44915         0.007520     -0.009430     -0.001713
      5.20515      3.84975      6.89830         0.006343     -0.008544      0.000217
      0.83145      2.18685      0.00000        -0.003653      0.010782     -0.000115
     -2.18685      5.20515      3.44915        -0.007723      0.010041      0.000261
      3.84975     -0.83145      3.44915        -0.006639      0.009158      0.000541
      0.83145      2.18685      6.89830        -0.009078      0.007082      0.000262
      3.84975      5.20515     -3.44915        -0.009316      0.007667      0.001559
      0.83145      8.22345      0.00000        -0.011809      0.006960      0.000181
      6.86806      2.18685     -0.00000        -0.010575      0.008422      0.000362
      3.84975      5.20515      3.44915        -0.008901      0.007367     -0.001631
      3.01830      3.01830      1.72457        -0.002911      0.004294      0.004493
      0.00000      6.03660      5.17372         0.008385     -0.001981     -0.006279
      6.03660     -0.00000      5.17372        -0.000117      0.000168      0.000107
      3.01830      3.01830      8.62287         0.000651      0.000017     -0.000955
     -0.00000      0.00000      5.17372         0.000329      0.000536     -0.000661
     -3.01830      3.01830      8.62287        -0.002223      0.006691     -0.005197
      3.01830     -3.01830      8.62287         0.000020     -0.000220      0.000575
      0.00000     -0.00000     12.07202         0.006226     -0.002477      0.005242
      0.00000      0.00000      1.72457         0.008705     -0.002049     -0.007270
     -3.01830      3.01830      5.17372        -0.003747      0.004052      0.003761
      3.01830     -3.01830      5.17372         0.001256      0.000605     -0.000416
      0.00000     -0.00000      8.62287         0.000238      0.000469      0.001069
      3.01830      3.01830     -1.72457        -0.003478      0.006823     -0.005505
      0.00000      6.03660      1.72457        -0.000019      0.000482     -0.000928
      6.03660      0.00000      1.72457         0.006644     -0.002293      0.005299
      3.01830      3.01830      5.17372         0.001181      0.000286      0.000550
 -----------------------------------------------------------------------------------
    total drift:                                0.001623      0.000963     -0.002790
```

## Frequencies at the wave vectors that the supercell holds, in THz

(0.000, 0.000, 0.500): 2.21 2.26 2.61 3.15 3.37 3.52 3.66 4.06 4.78 4.81 5.11 5.16 5.52 5.93 6.13 6.54 19.92 20.11 20.18 20.19 41.63 41.65 64.42 66.02

(0.000, 0.500, 0.500): 2.51 2.51 2.76 2.76 3.89 3.89 4.12 4.12 4.38 4.38 5.20 5.20 5.30 5.30 6.63 6.63 20.03 20.03 20.20 20.20 41.64 41.64 65.05 65.05

(0.500, 0.500, 0.500): 2.89 2.89 3.13 3.13 3.36 3.55 3.70 3.70 4.30 4.30 4.61 5.29 5.61 5.69 5.69 7.86 19.92 20.11 20.18 20.18 41.61 41.67 64.90 64.90

Further known sources of error: the phonons' missing dipole–dipole term.
